# Isotope shifts of the vibrations: Na2Li2TiSiF12, polymorph F3

The nominal charges in Na2Li2TiSiF12 are Na +1, Li +1, Ti +4, Si +4 and F -1.

Settings, polymorph F3 of Na2Li2TiSiF12
Our DFT code, 500 eV, 0 K, no spin or spin–orbit coupling; structure and forces: r²SCAN+rVV10
share of the polymorph at 300 K that each stands for: ordering S20 (P2), 72%
not calculated: anharmonicity, mixtures of isotopes

Largest harmonic isotope shift of an unmixed mode for each substitution, ordering S20 (P2)
isotope  cm⁻¹   symmetry  element's share  shift (cm⁻¹)
⁶Li      451.1  A         38%              +11.75
³⁰Si     737.3  B         60%              -13.85
⁵⁰Ti     590.1  B         39%              -4.79
